# The study of a defect in HSE06 for F1-1: LiInAgAuI6

Its self-consistent runs, the preliminary ones and those for corrections included. Energies and band edges depend on the cutoff and k-points, and different programs and functionals share no zero. A gap that is reported also takes in k-points off these meshes
| Program | Functional | Cutoff (eV) | Cell | Å³/atom | k-points | Energy (eV) | Band edges on its mesh (eV) | Pressure (GPa) | Largest force (eV/Å) |
| --- | --- | --- | --- | --- | --- | --- | --- | --- | --- |
| Our DFT code | r2scan+rvv10 | 500 | Li2Ag2Au2In2I12 | 37.026 | 7 | −143477.96490 | 4.8692 6.9580 | −0.126 | 0.0210 |
| Our DFT code | r2scan+rvv10 | 500 | Li2Ag2Au2In2I12 | 36.749 | 7 | −143477.96746 | 4.9585 7.0542 | −0.001 | 0.0005 |
| Our DFT code | r2scan+rvv10 | 500 | Li2Ag2Au2In2I12 | 36.749 | 31 | −143477.96835 | 4.9584 7.0542 | −0.001 | 0.0011 |
| Our DFT code | r2scan (the frozen core as stored) | 500 | Li2Ag2Au2In2I12 | 36.749 | 10 | −143517.31485 | 4.9744 7.0926 | 0.749 | 0.0310 |
| Our DFT code | r2scan (the frozen core as stored) | 500 | Li2Ag2Au2In2I12 | 36.749 | 31 | −143517.31586 | 4.9743 7.0926 | 0.748 | 0.0309 |
| Our DFT code | r2scan (the frozen core as stored) | 500 | Li2Ag2Au2In2I12 | 36.749 | 31 | −143517.31586 | 4.9743 7.0926 |  |  |
| Our DFT code | hse06 (the frozen core as stored) | 500 | Li2Ag2Au2In2I12 | 36.749 | 5 | −143327.73442 | 4.4665 7.2709 |  |  |
| Our DFT code | r2scan (the frozen core as stored) | 500 | Li2Ag2Au2In2I12 | 36.749 | 16 | −143517.31584 | 4.9415 7.0926 | 0.748 | 0.0309 |
| VASP | r2scan | 330 | Li2Ag2Au2In2I12 | 36.749 | 16 | −500.64777 |  | 0.577 | 0.0406 |
| VASP | r2scan+rvv10 | 330 | Li2Ag2Au2In2I12 | 36.749 | 16 | −495.55486 |  | −0.044 | 0.0221 |
| Our DFT code | r2scan | 500 | Li2Ag2Au2In2I12 | 36.749 | 10 | −143517.33190 | 4.9745 7.0946 | 0.750 | 0.0312 |
| Our DFT code | r2scan | 500 | Li2Ag2Au2In2I12 | 36.749 | 31 | −143517.33291 | 4.9744 7.0946 | 0.749 | 0.0311 |
| Our DFT code | r2scan | 500 | Li2Ag2Au2In2I12 | 36.749 | 10 | −143517.33190 | 4.9745 7.0946 |  |  |
| Our DFT code | r2scan | 500 | Li2Ag2Au2In2I12 | 36.749 | 13 | −143517.33276 | 4.9744 7.0946 |  |  |

Its other runs
| Program | Run | Functional | Cutoff or basis | Atoms | k-mesh | Charge | Energy (eV) | Levels round the gap (eV) |
| --- | --- | --- | --- | --- | --- | --- | --- | --- |
| VASP | supercell | pbesol | 300 eV | 60 | one point |  | −164.08210 | 2.017 2.115 4.068 4.094 |
| VASP | supercell | pbesol | 300 eV | 61 | one point | +1 | −169.89906 | 2.128 2.205 4.037 4.064 |
| VASP | supercell | pbesol | 300 eV | 61 | one point | +1 | −169.85835 | 2.188 2.284 4.038 4.046 |
| VASP | supercell | pbesol | 300 eV | 61 | one point | +3 | −174.15427 | 1.954 1.994 2.058 4.082 |
| VASP | supercell | pbesol | 300 eV | 61 | one point | +3 | −174.28085 | 2.025 2.035 2.157 4.157 |
| VASP | supercell | pbesol | 300 eV | 61 | one point | -1 | −163.12514 | 2.482 2.912 4.075 4.137 |
| VASP | supercell | pbesol | 300 eV | 61 | one point | -1 | −163.02856 | 2.381 2.967 4.065 4.153 |
| VASP | supercell | pbesol | 300 eV | 61 | one point |  | −166.17920 | 2.228 3.466 4.074 4.139; 2.160 2.239 3.714 4.076 |
| VASP | supercell | pbesol | 300 eV | 61 | one point |  | −166.17736 | 2.346 2.922 4.019 4.127; 2.218 2.353 3.171 4.028 |
| VASP | supercell | pbesol | 300 eV | 61 | one point | +2 | −172.08607 | 2.034 2.097 4.046 4.078; 2.039 2.067 2.151 4.049 |
| VASP | supercell | r2scan+rvv10 | 330 eV | 60 | one point |  | −1486.73172 | 1.993 2.087 4.473 4.474 |
| VASP | supercell | r2scan+rvv10 | 330 eV | 61 | one point | +1 | −1510.36988 | 2.125 2.209 4.421 4.472 |
| VASP | supercell | r2scan+rvv10 | 330 eV | 61 | one point | -1 | −1503.04197 | 2.486 3.037 4.504 4.546 |
| VASP | supercell | r2scan+rvv10 | 330 eV | 61 | one point |  | −1506.36576 | 2.193 3.608 4.486 4.545; 2.129 2.205 4.135 4.488 |
| VASP | supercell | pbesol | 300 eV | 60 | one point |  | −164.07159 | 2.005 2.105 4.068 4.095 |
| VASP | supercell | hse06 | 330 eV | 61 | one point | +1 | −183.53231 | 1.666 1.757 4.633 4.677 |
| VASP | supercell | hse06 | 330 eV | 60 | one point |  | −177.96365 | 1.543 1.647 4.685 4.704 |
| VASP | supercell | hse06 | 330 eV | 61 | one point |  | −179.43269 | 1.753 3.385 4.695 4.764; 1.693 1.769 4.300 4.697 |
| VASP | supercell | hse06 | 330 eV | 61 | one point | -1 | −176.09624 | 2.061 2.792 4.711 4.757 |
